# Searches of neighbouring compositions: HgXe2F6

DFT here is VASP in r²SCAN+rVV10. “The potential” is a learned interatomic potential.

Hg2Xe3F10, as DFT relaxed it:
P1; a 3.937, b 4.252, c 32.107, α 90.1, β 90.0, γ 90.0
Hg 0.862 0.997 0.325
Hg 0.367 0.497 0.408
Hg 0.867 0.996 0.492
Hg 0.362 0.497 0.575
Xe 0.599 0.499 0.005
Xe 0.100 0.998 0.115
Xe 0.606 0.498 0.225
Xe 0.600 0.498 0.785
Xe 0.099 0.998 0.895
Xe 0.105 0.998 0.675
F 0.629 0.496 0.289
F 0.945 0.498 0.367
F 0.453 0.997 0.366
F 0.280 0.997 0.449
F 0.780 0.496 0.451
F 0.101 0.999 0.052
F 0.598 0.496 0.068
F 0.598 0.500 0.162
F 0.099 0.997 0.178
F 0.189 0.997 0.276
F 0.099 0.997 0.738
F 0.099 0.999 0.832
F 0.601 0.496 0.848
F 0.600 0.501 0.942
F 0.100 0.998 0.958
F 0.953 0.497 0.534
F 0.446 0.996 0.533
F 0.127 0.998 0.612
F 0.688 0.497 0.624
F 0.600 0.500 0.722
Hg has 2 to 6 F at 2.02–2.55 Å; Xe has 2 F at 2.01–2.04 Å.

The relaxation of Hg2Xe3F10 on the coarser k-mesh, printed by the script:
step   energy/eV  volume/Å³  force/(eV/Å)  pressure/GPa  cycles
   1  -421.68021    543.396        0.3873         1.375      10
   2  -421.66611    554.329        0.3778         0.892      13
   3   -421.7633     541.55        0.1014         0.343      11
   4  -421.77256    540.296        0.0608         -0.07      12
   5  -421.77105    538.059        0.0633        -0.098      12
   6  -421.77378    537.521        0.0331         0.027      11

VASP's OSZICAR for Hg2Xe3F10, on the final 6×6×1 k-mesh:
       N       E                     dE             d eps       ncg     rms          rms(c)
DAV:   1    -0.421847388514E+03   -0.42185E+03   -0.52064E+00  8722   0.161E+01    0.246E+00
DAV:   2    -0.421816462144E+03    0.30926E-01   -0.38849E-01 10120   0.489E+00    0.171E+00
DAV:   3    -0.421809854974E+03    0.66072E-02   -0.88019E-02  9966   0.190E+00    0.714E-01
DAV:   4    -0.421810511621E+03   -0.65665E-03   -0.15102E-02 10384   0.971E-01    0.413E-01
DAV:   5    -0.421810696192E+03   -0.18457E-03   -0.19652E-03  9752   0.303E-01    0.173E-01
DAV:   6    -0.421810715062E+03   -0.18870E-04   -0.66526E-04  9504   0.208E-01    0.528E-02
DAV:   7    -0.421810718681E+03   -0.36184E-05   -0.41065E-05  7168   0.817E-02
   1 F= -.42181072E+03 E0= -.42181072E+03  d E =-.814315E-12

Hg2XeF6, as DFT relaxed it:
Cm; a 54.588, b 4.220, c 3.822, α 90.0, β 94.0, γ 90.0
Hg 2a 0.612 0.000 0.157
Hg 2a 0.662 0.500 0.693
Hg 2a 0.762 0.500 0.796
Hg 2a 0.812 0.000 0.343
Hg 2a 0.712 0.000 0.246
Hg 2a 0.862 0.500 0.907
Xe 2a 0.552 0.500 0.328
Xe 2a 0.921 0.000 0.196
Xe 2a 0.987 0.500 0.768
F 2a 0.637 0.000 0.600
F 2a 0.589 0.500 0.344
F 2a 0.583 0.000 0.788
F 2a 0.515 0.500 0.302
F 2a 0.524 0.000 0.806
F 2a 0.637 0.500 0.108
F 2a 0.787 0.500 0.381
F 2a 0.737 0.000 0.714
F 2a 0.737 0.500 0.214
F 2a 0.686 0.000 0.781
F 2a 0.687 0.500 0.282
F 2a 0.786 0.000 0.881
F 2a 0.958 0.000 0.244
F 2a 0.891 0.500 0.595
F 2a 0.884 0.000 0.138
F 2a 0.837 0.500 0.301
F 2a 0.836 0.000 0.807
F 2a 0.950 0.500 0.730
Hg has 2 or 8 F at 2.04–2.56 Å; Xe has 2 F at 2.02–2.03 Å.

The relaxation of Hg2XeF6 on the coarser k-mesh, printed by the script:
step   energy/eV  volume/Å³  force/(eV/Å)  pressure/GPa  cycles
   1   -447.3284    446.428         0.402         1.623       8
   2  -447.31388    455.412        0.3914         0.922      12
   3  -447.41514    445.462        0.0986         0.407      13
   4  -447.43079     443.51        0.0777         0.008      12
   5  -447.43559    439.733         0.081         0.002      12
   6  -447.43858    439.173        0.0372         0.056      12

VASP's OSZICAR for Hg2XeF6, on the final 6×6×1 k-mesh:
       N       E                     dE             d eps       ncg     rms          rms(c)
DAV:   1    -0.447480464945E+03   -0.44748E+03   -0.54245E+00  8752   0.168E+01    0.278E+00
DAV:   2    -0.447447756040E+03    0.32709E-01   -0.30921E-01 10008   0.424E+00    0.201E+00
DAV:   3    -0.447443610585E+03    0.41455E-02   -0.77335E-02  9880   0.195E+00    0.754E-01
DAV:   4    -0.447444102615E+03   -0.49203E-03   -0.12203E-02  9832   0.817E-01    0.476E-01
DAV:   5    -0.447444141232E+03   -0.38617E-04   -0.10186E-03 10056   0.263E-01    0.169E-01
DAV:   6    -0.447444146623E+03   -0.53911E-05   -0.32516E-04  9544   0.116E-01    0.366E-02
DAV:   7    -0.447444153561E+03   -0.69373E-05   -0.21863E-05  5968   0.554E-02
   1 F= -.44744415E+03 E0= -.44744415E+03  d E =-.924319E-18

HgF2, as DFT relaxed it:
Fm-3m; a 5.525, b 5.525, c 5.525, α 90.0, β 90.0, γ 90.0
Hg 4a 0.000 0.000 0.000
F 8c 0.250 0.250 0.750
Hg has 8 F at 2.39 Å.

The relaxation of HgF2 on the coarser k-mesh, printed by the script:
step  energy/eV  volume/Å³  force/(eV/Å)  pressure/GPa  cycles
   1  -59.24038     42.618             0        -1.201       9
   2  -59.24231     42.168             0        -0.058      12

VASP's OSZICAR for HgF2, on the final 7×7×7 k-mesh:
       N       E                     dE             d eps       ncg     rms          rms(c)
DAV:   1    -0.592592261069E+02   -0.59259E+02   -0.41080E-01  1520   0.872E+00    0.152E+00
DAV:   2    -0.592429870395E+02    0.16239E-01   -0.39716E-02  2192   0.360E+00    0.590E-01
DAV:   3    -0.592426134175E+02    0.37362E-03   -0.26537E-03  1984   0.877E-01    0.327E-01
DAV:   4    -0.592425889832E+02    0.24434E-04   -0.51162E-04  2176   0.434E-01    0.112E-01
DAV:   5    -0.592425827319E+02    0.62514E-05   -0.94808E-05  1968   0.238E-01    0.261E-02
DAV:   6    -0.592425824611E+02    0.27076E-06   -0.14763E-05  2192   0.978E-02    0.109E-02
DAV:   7    -0.592425839063E+02   -0.14452E-05   -0.11820E-06  1488   0.177E-02    0.383E-03
DAV:   8    -0.592425850669E+02   -0.11606E-05   -0.41975E-07  1408   0.751E-03    0.628E-04
DAV:   9    -0.592425850975E+02   -0.30630E-07   -0.92723E-08  1200   0.467E-03
   1 F= -.59242585E+02 E0= -.59242585E+02  d E =-.343019-127

The lowest states of the two searches for Hg2Xe3F10, in the potential:
group  atoms  Å³/atom  meV/atom
Pmn21     30    18.11       0.0
Pm        30    18.08       1.3
P21/m     30    18.06       1.4
P1        30    17.66       6.9
P1        30    17.67       6.9
P1        60    18.24      10.6
Pm        30    18.48      11.1
Pm        30    18.48      11.1
Pm        30    18.51      11.3
P1        30    18.21      11.4
Cm        60    18.39      12.0
Cm        60    18.39      12.1

The lowest of them:
P1; a 3.925, b 4.336, c 31.929, α 90.0, β 90.0, γ 90.0
Hg 0.140 0.003 0.324
Hg 0.643 0.503 0.408
Hg 0.142 0.002 0.492
Hg 0.639 0.501 0.576
Xe 0.400 0.503 0.005
Xe 0.899 0.004 0.115
Xe 0.390 0.504 0.224
Xe 0.400 0.501 0.786
Xe 0.901 0.002 0.895
Xe 0.889 0.001 0.676
F 0.362 0.504 0.287
F 0.040 0.503 0.367
F 0.532 0.003 0.366
F 0.750 0.003 0.450
F 0.250 0.503 0.451
F 0.900 0.003 0.052
F 0.399 0.504 0.068
F 0.406 0.504 0.162
F 0.898 0.004 0.177
F 0.816 0.004 0.276
F 0.906 0.001 0.738
F 0.902 0.001 0.833
F 0.402 0.501 0.848
F 0.400 0.503 0.942
F 0.900 0.003 0.958
F 0.031 0.502 0.534
F 0.539 0.002 0.534
F 0.860 0.001 0.613
F 0.314 0.501 0.624
F 0.398 0.500 0.723
Hg has 2 F at 2.00–2.05 Å; Xe has 2 F at 1.99–2.01 Å.

The lowest of them:
Pbam; a 6.172, b 6.751, c 10.891, α 90.0, β 90.0, γ 90.0
Hg 2b 0.500 0.500 0.500
Xe 4f 0.000 0.500 0.725
Xe 2a 0.500 0.500 0.000
F 8i 0.986 0.204 0.728
F 4h 0.764 0.801 0.500
F 4g 0.999 0.704 0.000
Hg has 2 F at 1.98 Å; Xe has 2 F at 2.00 Å.

The lowest states of the two searches for HgXeF4, in the potential:
group  atoms  Å³/atom  meV/atom
Pm        24    17.57       0.0
Pm        24    17.54       1.5
Pm        24    17.50       2.9
Pmn21     24    17.51       3.0
Pbam      12    17.23       3.7
Pbam      12    17.22       3.7
P2/m      18    17.71       5.5
Ibam      12    17.19       6.7
Pm        24    17.99      13.1
Pm        24    18.03      14.3
P-1       12    17.82      14.6
P1        12    17.82      14.7

The lowest of them:
Pm; a 3.873, b 4.359, c 24.977, α 90.0, β 90.0, γ 90.0
Hg 1b 0.868 0.500 0.907
Hg 1a 0.367 0.000 0.015
Hg 1b 0.869 0.500 0.122
Hg 1a 0.371 0.000 0.230
Xe 1b 0.126 0.500 0.358
Xe 1a 0.611 0.000 0.499
Xe 1b 0.110 0.500 0.639
Xe 1a 0.623 0.000 0.779
F 1b 0.158 0.500 0.278
F 1a 0.704 0.000 0.291
F 1a 0.614 0.000 0.418
F 1b 0.106 0.500 0.438
F 1b 0.108 0.500 0.559
F 1a 0.608 0.000 0.579
F 1a 0.604 0.000 0.699
F 1b 0.112 0.500 0.719
F 1b 0.199 0.500 0.846
F 1a 0.653 0.000 0.859
F 1a 0.765 0.000 0.069
F 1b 0.472 0.500 0.961
F 1b 0.265 0.500 0.068
F 1a 0.966 0.000 0.961
F 1a 0.975 0.000 0.176
F 1b 0.468 0.500 0.176
Hg has 2 F at 2.00–2.05 Å; Xe has 2 F at 1.99–2.01 Å.

The lowest states of the two searches for HgXe4F10, in the potential:
group  atoms  Å³/atom  meV/atom
P21       30    19.63       0.0
P1        30    19.38       0.1
P-1       30    19.69       0.7
P-1       30    19.69       0.7
P21       60    19.83       1.0
P21       60    19.83       1.0
C2/m      15    19.58       1.4
C2/m      15    19.58       1.4
P1        30    19.77       1.5
P21       30    19.78       1.5
C2        30    19.60       2.7
P-1       30    19.73       2.9

The lowest of them:
P1; a 6.319, b 8.864, c 10.627, α 81.6, β 90.0, γ 90.0
Hg 0.521 0.303 0.905
Hg 0.021 0.394 0.193
Xe 0.510 0.117 0.283
Xe 0.015 0.019 0.994
Xe 0.514 0.679 0.104
Xe 0.010 0.581 0.815
Xe 0.960 0.205 0.580
Xe 0.498 0.911 0.702
Xe 0.997 0.787 0.396
Xe 0.460 0.494 0.518
F 0.506 0.061 0.107
F 0.525 0.972 0.875
F 0.005 0.081 0.168
F 0.063 0.158 0.412
F 0.505 0.616 0.930
F 0.562 0.541 0.686
F 0.005 0.636 0.991
F 0.024 0.726 0.223
F 0.303 0.267 0.782
F 0.515 0.165 0.461
F 0.837 0.247 0.745
F 0.251 0.359 0.074
F 0.473 0.847 0.530
F 0.522 0.749 0.274
F 0.973 0.851 0.568
F 0.024 0.949 0.824
F 0.337 0.451 0.353
F 0.751 0.339 0.024
F 0.803 0.431 0.317
F 0.015 0.533 0.637
Hg has 2 F at 1.96–1.98 Å; Xe has 2 F at 1.99–2.01 Å.

The lowest of them:
C2; a 34.258, b 6.824, c 6.077, α 90.0, β 100.1, γ 90.0
Hg 4c 0.750 0.374 0.750
Xe 4c 0.823 0.374 0.323
Xe 4c 0.677 0.374 0.177
Xe 4c 0.912 0.373 0.912
Xe 2b 0.000 0.373 0.500
Xe 4c 0.912 0.873 0.412
Xe 2a 0.000 0.873 0.000
F 4c 0.824 0.167 0.836
F 4c 0.676 0.581 0.665
F 4c 0.588 0.666 0.588
F 4c 0.588 0.081 0.588
F 4c 0.824 0.581 0.811
F 2a 0.000 0.166 0.000
F 4c 0.750 0.678 0.490
F 2a 0.000 0.580 0.000
F 4c 0.750 0.071 0.010
F 4c 0.676 0.167 0.689
F 4c 0.588 0.166 0.088
F 4c 0.588 0.581 0.088
F 2b 0.000 0.666 0.500
F 2b 0.000 0.080 0.500
Hg has 2 F at 1.98 Å; Xe has 2 F at 2.00 Å.

The lowest states of the two searches for Hg2XeF6, in the potential:
group  atoms  Å³/atom  meV/atom
Imm2      27    16.53       0.0
C2/m      27    16.49       1.1
P1        27    15.64       6.6
Pm        18    16.70       7.6
Pm        18    16.70       7.6
Pm        18    16.69       9.3
P21/m     18    16.67       9.3
P1        27    15.72      10.0
P21/m     18    16.62      12.3
P1        18    16.57      13.1
P1        18    16.57      13.1
P1        18    16.57      13.1

The lowest of them:
Cm; a 54.166, b 4.322, c 3.823, α 90.0, β 94.0, γ 90.0
Hg 2a 0.611 0.000 0.069
Hg 2a 0.662 0.500 0.620
Hg 2a 0.762 0.500 0.722
Hg 2a 0.812 0.000 0.272
Hg 2a 0.712 0.000 0.171
Hg 2a 0.862 0.500 0.821
Xe 2a 0.552 0.500 0.782
Xe 2a 0.922 0.000 0.651
Xe 2a 0.987 0.500 0.210
F 2a 0.636 0.000 0.693
F 2a 0.589 0.500 0.841
F 2a 0.583 0.000 0.378
F 2a 0.515 0.500 0.733
F 2a 0.524 0.000 0.247
F 2a 0.637 0.500 0.187
F 2a 0.787 0.500 0.153
F 2a 0.737 0.000 0.787
F 2a 0.737 0.500 0.288
F 2a 0.686 0.000 0.551
F 2a 0.687 0.500 0.051
F 2a 0.787 0.000 0.652
F 2a 0.958 0.000 0.676
F 2a 0.891 0.500 0.185
F 2a 0.884 0.000 0.637
F 2a 0.837 0.500 0.395
F 2a 0.837 0.000 0.888
F 2a 0.950 0.500 0.172
Hg has 2 F at 2.00–2.07 Å; Xe has 2 F at 1.99–2.01 Å.
